# Phonons of S1 in DFT: MnAsTe4F

Calculated with VASP (r²SCAN+rVV10) and phonopy.

## The displacements

| Run | Atom | Displacement (Å) | Energy above the undisplaced cell (meV) | Restoring force over displacement (eV/Å²) | Electronic steps |
| --- | --- | --- | --- | --- | --- |
| 1 | F 1 | −0.0185 −0.0076 −0.0000 | 1.68 | 2.365 | 25 |
| 2 | F 1 | 0.0079 −0.0073 −0.0169 | 2.39 | 6.041 | 25 |
| 3 | F 1 | 0.0094 −0.0070 0.0162 | 2.21 | 5.052 | 25 |
| 4 | Mn 7 | −0.0185 −0.0076 −0.0000 | 2.22 | 5.259 | 25 |
| 5 | Mn 7 | 0.0079 −0.0073 −0.0169 | 2.37 | 5.188 | 25 |
| 6 | Mn 7 | 0.0094 −0.0070 0.0162 | 2.19 | 5.389 | 25 |
| 7 | As 13 | −0.0185 −0.0076 −0.0000 | 2.49 | 6.260 | 25 |
| 8 | As 13 | 0.0079 −0.0073 −0.0169 | 1.35 | 6.026 | 25 |
| 9 | As 13 | 0.0094 −0.0070 0.0162 | 3.50 | 6.400 | 25 |
| 10 | Te 19 | −0.0185 −0.0076 −0.0000 | 2.19 | 5.795 | 25 |
| 11 | Te 19 | 0.0079 −0.0073 −0.0169 | 2.62 | 5.202 | 40 |
| 12 | Te 19 | 0.0094 −0.0070 0.0162 | 1.80 | 4.272 | 25 |
| 13 | Te 22 | −0.0185 −0.0076 −0.0000 | 1.88 | 4.297 | 25 |
| 14 | Te 22 | 0.0079 −0.0073 −0.0169 | 2.32 | 5.209 | 25 |
| 15 | Te 22 | 0.0094 −0.0070 0.0162 | 2.07 | 4.038 | 25 |
| 16 | Te 25 | −0.0185 −0.0076 −0.0000 | 1.83 | 3.859 | 25 |
| 17 | Te 25 | 0.0079 −0.0073 −0.0169 | 3.06 | 5.718 | 25 |
| 18 | Te 25 | 0.0094 −0.0070 0.0162 | 1.53 | 4.999 | 25 |
| 19 | Te 28 | −0.0185 −0.0076 −0.0000 | 1.88 | 3.776 | 25 |
| 20 | Te 28 | 0.0079 −0.0073 −0.0169 | 2.09 | 4.460 | 25 |
| 21 | Te 28 | 0.0094 −0.0070 0.0162 | 1.96 | 3.660 | 25 |
| 22 | F 1 | 0.0185 0.0076 0.0000 | 1.65 | 2.400 | 25 |
| 23 | F 1 | −0.0079 0.0073 0.0169 | 2.46 | 6.277 | 25 |
| 24 | F 1 | −0.0094 0.0070 −0.0162 | 2.17 | 4.913 | 25 |
| 25 | Mn 7 | 0.0185 0.0076 0.0000 | 2.29 | 5.245 | 25 |
| 26 | Mn 7 | −0.0079 0.0073 0.0169 | 2.22 | 6.044 | 25 |
| 27 | Mn 7 | −0.0094 0.0070 −0.0162 | 2.29 | 5.150 | 25 |
| 28 | As 13 | 0.0185 0.0076 0.0000 | 2.44 | 6.568 | 25 |
| 29 | As 13 | −0.0079 0.0073 0.0169 | 3.48 | 6.243 | 25 |
| 30 | As 13 | −0.0094 0.0070 −0.0162 | 1.40 | 6.234 | 25 |
| 31 | Te 19 | 0.0185 0.0076 0.0000 | 2.56 | 6.146 | 25 |
| 32 | Te 19 | −0.0079 0.0073 0.0169 | 1.83 | 5.232 | 25 |
| 33 | Te 19 | −0.0094 0.0070 −0.0162 | 2.27 | 4.238 | 25 |
| 34 | Te 22 | 0.0185 0.0076 0.0000 | 2.25 | 4.468 | 25 |
| 35 | Te 22 | −0.0079 0.0073 0.0169 | 2.19 | 5.466 | 25 |
| 36 | Te 22 | −0.0094 0.0070 −0.0162 | 1.89 | 3.941 | 40 |
| 37 | Te 25 | 0.0185 0.0076 0.0000 | 2.11 | 3.986 | 25 |
| 38 | Te 25 | −0.0079 0.0073 0.0169 | 1.54 | 5.449 | 40 |
| 39 | Te 25 | −0.0094 0.0070 −0.0162 | 2.87 | 5.116 | 25 |
| 40 | Te 28 | 0.0185 0.0076 0.0000 | 1.99 | 3.749 | 25 |
| 41 | Te 28 | −0.0079 0.0073 0.0169 | 2.09 | 4.589 | 25 |
| 42 | Te 28 | −0.0094 0.0070 −0.0162 | 1.88 | 3.670 | 25 |

## The run that the report quotes

```
DAV:  19    -0.831972843272E+03    0.34047E-03   -0.18926E-04 21720   0.153E-01    0.196E-02
DAV:  20    -0.831972835834E+03    0.74380E-05   -0.22161E-05 22200   0.254E-02    0.198E-02
DAV:  21    -0.831972858559E+03   -0.22726E-04   -0.13178E-06 11580   0.118E-02    0.131E-02
DAV:  22    -0.831972894882E+03   -0.36322E-04   -0.47421E-06 15780   0.283E-02    0.617E-03
DAV:  23    -0.831972888629E+03    0.62530E-05   -0.11028E-06 11760   0.123E-02    0.317E-03
DAV:  24    -0.831972883572E+03    0.50561E-05   -0.69301E-07 11700   0.647E-03    0.122E-03
DAV:  25    -0.831972882737E+03    0.83592E-06   -0.42134E-07 11460   0.706E-03
   1 F= -.83197288E+03 E0= -.83196790E+03  d E =-.997058E-02  mag=    29.8733
```

```
  FREE ENERGIE OF THE ION-ELECTRON SYSTEM (eV)
  ---------------------------------------------------
  free  energy   TOTEN  =      -831.97288274 eV

  energy  without entropy=     -831.96291216  energy(sigma->0) =     -831.96789745
 POSITION                                       TOTAL-FORCE (eV/Angst)
 -----------------------------------------------------------------------------------
     -2.14915     -9.11951      3.93989         0.000112      0.001285     -0.004759
      2.21552     -5.06640     -5.42160         0.001753     -0.000822     -0.002036
     -2.14915     -5.06640      3.93989         0.001146      0.000897     -0.002564
     -2.21552     -7.09295      5.42160        -0.000865     -0.001038      0.002656
      2.14915     -3.03984     -3.93989        -0.000553      0.000059      0.003100
      2.14915     -7.09295     -3.93989        -0.001045     -0.000317      0.002671
      2.41036     -3.03984     -6.05659        -0.006351     -0.002631      0.002226
     -1.95431     -3.03984      3.30491        -0.003635      0.001809     -0.000718
     -1.95431     -7.09295      3.30491        -0.000985      0.005592      0.003144
      1.95431     -9.11951     -3.30491         0.004537     -0.001456      0.001620
     -2.41036     -9.11951      6.05659         0.005359     -0.001583      0.002907
      1.95431     -5.06640     -3.30491         0.004993     -0.001614      0.001233
      5.21053     -5.05876      1.07380        -0.128212     -0.034586     -0.062571
      5.19205     -9.11951      1.07376        -0.003410      0.009411     -0.057210
     -4.61738     -5.06640      1.05087        -0.003116      0.008769     -0.061124
     -5.19205     -3.03984     -1.07376         0.000614     -0.005911      0.059807
     -5.19205     -7.09295     -1.07376         0.002774     -0.008474      0.062854
      4.61738     -7.09295     -1.05087         0.003917     -0.005412      0.060548
     -2.39916     -7.09295      8.55105        -0.006342      0.000364      0.017388
      1.96551     -3.03984     -0.81045        -0.008348     -0.002162      0.019939
      1.96551     -7.09295     -0.81045        -0.006080      0.001438      0.019463
      4.58024     -5.06640      5.86814        -0.015326      0.002711      0.006803
     -0.86452     -5.06640     -3.51624        -0.014797     -0.000711      0.002752
     -0.86452     -9.11951     -3.51624        -0.013913      0.000564      0.002273
      4.96267     -7.09295      2.85585         0.002624      0.010470      0.019358
     -0.48209     -7.09295     -6.52853        -0.005344     -0.005762      0.034606
     -4.84676     -7.09295      2.83297        -0.000011      0.005620      0.043204
      1.50557     -5.06640      1.49614        -0.001909     -0.001319      0.000146
      1.50557     -9.11951      1.49614         0.003870      0.000942      0.001588
     -8.30385     -5.06640      1.47325        -0.003837     -0.000296      0.000524
      0.86452     -7.09295      3.51624         0.013106     -0.001341     -0.004919
     -4.58024     -7.09295     -5.86814         0.013003      0.000282     -0.003129
      0.86452     -3.03984      3.51624         0.012752     -0.000176     -0.001939
     -1.96551     -9.11951      0.81045         0.104325      0.005775     -0.010309
      2.39916     -5.06640     -8.55105         0.008853      0.000721     -0.017254
     -1.96551     -5.06640      0.81045         0.010159     -0.000993     -0.016614
      0.48209     -5.06640      6.52853         0.005065      0.009077     -0.034580
     -4.96267     -5.06640     -2.85585         0.007094      0.008019     -0.036944
      4.84676     -5.06640     -2.83297         0.006016      0.003079     -0.036173
     -1.50557     -3.03984     -1.49614         0.004530      0.000711      0.001601
     -1.50557     -7.09295     -1.49614         0.003902      0.008162     -0.009052
      8.30385     -7.09295     -1.47325         0.003574     -0.009151     -0.010514
 -----------------------------------------------------------------------------------
    total drift:                                0.000093      0.000531     -0.000312
```

## Frequencies at the wave vectors that the supercell holds, in THz

(0.333, −0.333, −0.333): 1.25 1.35 1.38 1.49 1.54 1.68 1.75 1.83 2.02 2.10 2.20 2.36 2.40 2.45 2.61 2.66 2.75 2.85 3.10 3.16 3.31 3.38 3.44 3.47 3.76 3.81 3.96 4.45 4.52 4.80 4.98 5.11 5.28 5.45 5.47 5.55 6.11 6.17 7.83 8.10 11.51 12.29

Further known sources of error: the form of the fit or interpolation.
